# Phonons of S5 in DFT: KLuBr4

Calculated with VASP (r²SCAN+rVV10) and phonopy.

## The displacements

| Run | Atom | Displacement (Å) | Energy above the undisplaced cell (meV) | Restoring force over displacement (eV/Å²) | Electronic steps |
| --- | --- | --- | --- | --- | --- |
| 1 | K 1 | 0.0091 −0.0050 0.0171 | 0.31 | 1.580 | 18 |
| 2 | K 1 | 0.0096 −0.0078 −0.0157 | 0.41 | 1.680 | 16 |
| 3 | K 1 | 0.0166 0.0111 0.0000 | 0.30 | 1.385 | 19 |
| 4 | Br 7 | 0.0091 −0.0050 0.0171 | 0.74 | 4.875 | 19 |
| 5 | Br 7 | 0.0096 −0.0078 −0.0157 | 0.78 | 4.285 | 18 |
| 6 | Br 7 | 0.0166 0.0111 0.0000 | 0.79 | 2.965 | 14 |
| 7 | Br 10 | 0.0091 −0.0050 0.0171 | 1.01 | 4.362 | 16 |
| 8 | Br 10 | 0.0096 −0.0078 −0.0157 | 0.54 | 3.500 | 17 |
| 9 | Br 10 | 0.0166 0.0111 0.0000 | 0.63 | 3.643 | 18 |
| 10 | Br 13 | 0.0091 −0.0050 0.0171 | 0.46 | 2.272 | 17 |
| 11 | Br 13 | 0.0096 −0.0078 −0.0157 | 0.46 | 2.707 | 17 |
| 12 | Br 13 | 0.0166 0.0111 0.0000 | 0.96 | 4.649 | 14 |
| 13 | Br 22 | 0.0091 −0.0050 0.0171 | 0.68 | 3.570 | 18 |
| 14 | Br 22 | 0.0096 −0.0078 −0.0157 | 0.72 | 4.348 | 15 |
| 15 | Br 22 | 0.0166 0.0111 0.0000 | 0.60 | 3.755 | 17 |
| 16 | Lu 31 | 0.0091 −0.0050 0.0171 | 2.08 | 9.234 | 17 |
| 17 | Lu 31 | 0.0096 −0.0078 −0.0157 | 1.83 | 9.826 | 16 |
| 18 | Lu 31 | 0.0166 0.0111 0.0000 | 1.67 | 8.921 | 18 |
| 19 | K 1 | −0.0091 0.0050 −0.0171 | 0.36 | 1.704 | 15 |
| 20 | K 1 | −0.0096 0.0078 0.0157 | 0.28 | 1.674 | 18 |
| 21 | K 1 | −0.0166 −0.0111 −0.0000 | 0.25 | 1.399 | 20 |
| 22 | Br 7 | −0.0091 0.0050 −0.0171 | 1.24 | 4.963 | 18 |
| 23 | Br 7 | −0.0096 0.0078 0.0157 | 0.94 | 4.224 | 17 |
| 24 | Br 7 | −0.0166 −0.0111 −0.0000 | 0.39 | 2.988 | 22 |
| 25 | Br 10 | −0.0091 0.0050 −0.0171 | 0.78 | 4.498 | 17 |
| 26 | Br 10 | −0.0096 0.0078 0.0157 | 0.87 | 3.457 | 17 |
| 27 | Br 10 | −0.0166 −0.0111 −0.0000 | 0.85 | 3.491 | 17 |
| 28 | Br 13 | −0.0091 0.0050 −0.0171 | 0.44 | 2.228 | 18 |
| 29 | Br 13 | −0.0096 0.0078 0.0157 | 0.61 | 2.656 | 19 |
| 30 | Br 13 | −0.0166 −0.0111 −0.0000 | 0.95 | 4.786 | 21 |
| 31 | Br 22 | −0.0091 0.0050 −0.0171 | 0.75 | 3.536 | 15 |
| 32 | Br 22 | −0.0096 0.0078 0.0157 | 1.04 | 4.461 | 18 |
| 33 | Br 22 | −0.0166 −0.0111 −0.0000 | 0.92 | 3.840 | 18 |
| 34 | Lu 31 | −0.0091 0.0050 −0.0171 | 1.71 | 9.341 | 18 |
| 35 | Lu 31 | −0.0096 0.0078 0.0157 | 2.09 | 9.610 | 18 |
| 36 | Lu 31 | −0.0166 −0.0111 −0.0000 | 2.00 | 9.198 | 31 |

## The run that the report quotes

```
DAV:  12    -0.660083560388E+03   -0.10387E-03   -0.10012E-03   624   0.876E-02    0.146E-02
DAV:  13    -0.660083587298E+03   -0.26910E-04   -0.11529E-04   432   0.305E-02    0.985E-03
DAV:  14    -0.660083610154E+03   -0.22856E-04   -0.80812E-06   344   0.511E-02    0.918E-03
DAV:  15    -0.660083645832E+03   -0.35678E-04   -0.11277E-05   464   0.557E-02    0.733E-03
DAV:  16    -0.660083649312E+03   -0.34796E-05   -0.50431E-06   440   0.314E-02    0.506E-03
DAV:  17    -0.660083647152E+03    0.21592E-05   -0.15105E-06   312   0.157E-02    0.420E-03
DAV:  18    -0.660083647526E+03   -0.37345E-06   -0.43601E-06   376   0.600E-03
   1 F= -.66008365E+03 E0= -.66008365E+03  d E =-.128251E-13
```

```
  FREE ENERGIE OF THE ION-ELECTRON SYSTEM (eV)
  ---------------------------------------------------
  free  energy   TOTEN  =      -660.08364753 eV

  energy  without entropy=     -660.08364753  energy(sigma->0) =     -660.08364753
 POSITION                                       TOTAL-FORCE (eV/Angst)
 -----------------------------------------------------------------------------------
      8.72039     -2.04395     -7.46845        -0.000915      0.002880      0.000907
     10.18458      2.26861      1.16846        -0.001397     -0.000861      0.000487
     16.91510      2.28110      1.17067        -0.004653      0.000355     -0.006863
      3.27647     -2.24362     -1.16403         0.004672     -0.001590      0.000716
     10.00699     -2.23113     -1.16182        -0.001026     -0.002231     -0.003460
     11.47117      2.08143      7.47508         0.001030      0.005704     -0.004633
      4.98180      0.08480     -2.98013        -0.002628     -0.014580      0.001306
     11.71232      0.09729     -2.97792         0.000276     -0.012930     -0.000526
     13.17650      4.40985      5.65899        -0.034801      0.014554     -0.017919
      8.33874     -0.49256     -4.61152         0.000619      0.009549     -0.009465
      9.80292      3.82000      4.02539        -0.006497     -0.001509     -0.018337
      6.20548     -3.04203      4.00657         0.001803      0.009300     -0.010327
      6.82380     -3.10865     -1.79948        -0.018667     -0.038167     -0.032754
     13.55432     -3.09615     -1.79727        -0.002317     -0.010968     -0.007685
     10.42124      3.75338     -1.78067        -0.000308     -0.010995     -0.007367
     13.98608      3.07951     -3.99994        -0.044315      0.023756     -0.009492
     10.38864     -3.78252     -4.01875        -0.000558     -0.009190      0.007553
     11.85283      0.53004      4.61815        -0.000331     -0.010418      0.008478
      9.77033     -3.71591      1.78731         0.002389      0.008481      0.008098
      6.63724      3.13363      1.80391         0.004319      0.012350      0.010057
     13.36776      3.14612      1.80612         0.000040      0.012601      0.007066
     11.83979     -0.61408      1.00775         0.005031     -0.005058      0.006237
     13.97305      1.93539     -7.61034         0.007501     -0.006567      0.011924
      5.10927     -0.62657      1.00554         0.003905     -0.002511      0.005162
     15.08229      0.66405     -0.99891         0.016667      0.028133     -0.057010
      6.21852     -1.89791      7.61697        -0.005066      0.004068     -0.003976
      8.35177      0.65156     -1.00112        -0.005079      0.005398     -0.005591
      7.01506     -4.37238     -5.65235         0.003770      0.031700     -0.034928
      8.47924     -0.05982      2.98455         0.002430      0.014801     -0.002047
     15.20976     -0.04732      2.98677         0.006156      0.013107     -0.000450
     16.20912      1.69399     -3.19789         0.085755     -0.039470      0.154492
      7.35446     -0.87300      5.43508         0.004695      0.010267     -0.009394
      9.48771      1.67647     -3.18302         0.001829      0.010057     -0.002562
     10.70385     -1.63899      3.18965        -0.002614     -0.007663      0.003387
     12.83711      0.91048     -5.42844        -0.025642     -0.019035     -0.004999
      3.97333     -1.65149      3.18744         0.003926     -0.023316      0.023916
 -----------------------------------------------------------------------------------
    total drift:                               -0.000591      0.002960      0.000041
```

## Frequencies at the wave vectors that the supercell holds, in THz

(−0.333, −0.333, 0.333): 0.56 0.79 1.00 1.17 1.41 1.42 1.55 1.60 1.67 1.82 1.90 1.93 2.07 2.23 2.29 2.43 2.56 2.66 2.94 3.10 3.18 3.28 3.60 3.69 4.03 4.07 4.11 4.17 4.82 4.85 4.97 5.10 5.33 5.59 5.69 5.80
